# A swap for F2-2: YbUCr2Se6

Its self-consistent runs, the preliminary ones and those for corrections included. Energies and band edges depend on the program, functional, cutoff and k-points. Identical rows are listed once
| Program | Functional | Cutoff (eV) | Cell | Å³/atom | k-points | Energy (eV) | Pressure (GPa) | Largest force (eV/Å) |
| --- | --- | --- | --- | --- | --- | --- | --- | --- |
| Our DFT code | r2scan+rvv10 (spin) | 500 | Yb1Cr2U1Se6 | 21.422 | 15 | −67536.75969 | 0.059 | 0.0397 |
| Our DFT code | r2scan+rvv10 (spin) | 500 | Yb1Cr2U1Se6 | 21.439 | 50 | −67536.73715 | −0.001 | 0.0056 |
| Our DFT code | r2scan+rvv10 (spin) | 500 | Yb1Cr2U1Se6 | 21.439 | 88 | −67536.76655 | −0.007 | 0.0275 |
| Our DFT code | r2scan+rvv10 (spin) | 500 | Yb5U5Cr10Se30 | 21.439 | 8 | −337681.24291 | −0.365 | 0.0138 |
| Our DFT code | r2scan+rvv10 (spin) | 500 | Yb5U5Cr10Se30 | 21.439 | 8 | −337683.76270 | −0.016 | 0.2417 |
| Our DFT code | r2scan+rvv10 (spin) | 500 | Yb5U5Cr10Se30 | 21.439 | 8 | −337683.69685 | −0.045 | 0.2816 |
| Our DFT code | r2scan+rvv10 (spin) | 500 | Yb5U5Cr10Se30 | 21.439 | 8 | −337683.77449 | −0.029 | 0.2276 |
| Our DFT code | r2scan+rvv10 (spin) | 500 | Yb5U5Cr10Se30 | 21.439 | 8 | −337681.76797 | −0.290 | 0.0190 |
| Our DFT code | r2scan+rvv10 (spin) | 500 | Yb1Cr2U1Se6 | 21.439 | 23 | −67536.76447 | 0.060 | 0.1219 |
| Our DFT code | r2scan+rvv10 (spin) | 500 | Yb1Cr2U1Se6 | 21.439 | 88 | −67536.76655 |  |  |
| Our DFT code | r2scan+rvv10 (spin) | 500 | Yb5U5Cr10Se30 | 21.439 | 8 | −337678.57057 | 1.024 | 0.0109 |
| Our DFT code | r2scan+rvv10 (spin) | 500 | Yb5U5Cr10Se30 | 21.439 | 8 | −337681.45869 | 1.495 | 0.3504 |
| Our DFT code | r2scan+rvv10 (spin) | 500 | Yb5U5Cr10Se30 | 21.439 | 8 | −337680.27326 | 1.386 | 0.5295 |
| Our DFT code | r2scan+rvv10 (spin) | 500 | Yb5U5Cr10Se30 | 21.439 | 8 | −337681.60289 | 1.353 | 0.0095 |
| Our DFT code | r2scan+rvv10 (spin) | 500 | Yb1Cr2U1Se6 | 21.439 | 156 | −67536.76412 | 0.061 | 0.1253 |
